# Thermal conductivity of the lattice: K3AgSe2O6, polymorph S39

The nominal charges in K3AgSe2O6 are K +1, Ag +1, Se +4 and O -2.

Thermal conductivity of the lattice of polymorph S39, from three-phonon and isotope scattering in the learned potential (phono3py, relaxation times, with the terms between branches)
| T (K) | Mean over directions (W/(m K)) | Share from coherence between branches |
| --- | --- | --- |
| 100 | 0.495 | 53% |
| 200 | 0.489 | 74% |
| 300 | 0.499 | 80% |
| 600 | 0.511 | 88% |
| 900 | 0.514 | 92% |

At 300 K, in W/(m K)
| Mean | Error bar | Along a | Along b | Along c | Mean with 30 nm grains |
| --- | --- | --- | --- | --- | --- |
| 0.50 | ±0.03 | 0.558 | 0.413 | 0.538 | 0.492 |

Sources of the error bar of S39, added in quadrature
| Source | Arithmetic | Change (W/(m K)) |
| --- | --- | --- |
| Mesh, carried on to an endless one | (0.499 − 0.490)/(∛(144/60) − 1) | 0.027 |
| Range of the constants | 0.486 − 0.490 | −0.004 |

Diffusivity κ/C and effusivity √(κC) of S39, from the mean conductivity and the harmonic heat capacity
| T (K) | κ (W/(m K)) | C (MJ/(m³ K)) | Diffusivity (mm²/s) | Effusivity (W √s/(m² K)) |
| --- | --- | --- | --- | --- |
| 100 | 0.495 | 1.24 | 0.400 | 780 |
| 300 | 0.499 | 1.94 | 0.257 | 980 |
| 600 | 0.511 | 2.21 | 0.231 | 1060 |

The modes of S39 at 300 K, with medians weighted by the heat carried as particles
| Median frequency (THz) | Speed (km/s) | Lifetime (ps) | Mean free path (nm) |
| --- | --- | --- | --- |
| 1.5 | 0.99 | 1.0 | 0.95 |

Anharmonicity of S39
| T (K) | Width ÷ frequency, capped at 100%, mean by heat capacity | Heat capacity in overdamped modes | Anharmonic share of the rms force |
| --- | --- | --- | --- |
| 100 | 4.7% | 0.0% | 23% |
| 300 | 11.5% | 0.1% | 48% |
| 600 | 20.5% | 0.7% | 68% |

Limits and warnings
The bar is the mean's alone, and covers the mesh and the range of the third-order constants, but those constants weren't tested against DFT for S39. It doesn't cover the harmonic supercell's size, four-phonon scattering, the shift of frequencies with temperature or defects, which may matter more.
In S39 the modes' widths at 300 K average 11% of their frequencies, counting none as over 100%, and modes wider than their frequency hold 0.1% of the heat capacity. The theory takes the widths to be small, so the value is far rougher than its bar.
With the force constants interpolated between the supercell's own wave vectors, S39 has imaginary modes down to 0.29i THz, which are left out of any sum that meets them. At q = (1/8, 0, 1/2) in the conventional cell's reciprocal axes, interpolation gives 0.29i THz, and a supercell that holds that wave vector gives 0.49 THz. So that mode is an artefact of the interpolation.
In S39 48% of the rms force at 300 K isn't harmonic, so its values at that temperature and above are rough.
No separate long-range electric term is added to the phonons, so the splitting of longitudinal from transverse optical modes is missing at Γ and rough near it.
The values are for a perfect crystal, and assume that the phase survives at each temperature.

Wall time and hardware
The test of anharmonicity, the third-order constants and phono3py's three runs, in the learned potential, for S39 (36 atoms in the cell): 879 s on one H100 and 20 CPU cores, both shared with up to five other calculations.






Further known sources of error: the Lorentzian lines, which overstate the terms between branches.